# Local structure and the atoms' vibrations: Ta4Se3O19, polymorph S10

The nominal charges in Ta4Se3O19 are Ta +5, Se +6 and O -2.

Local structure and the atoms' vibrations of polymorph S10: near contacts, from the learned potential's harmonic phonons
| Pair | Contacts in the primitive cell | Mean length (Å) | Static variance (Å²) | Thermal σ² at 20 K (Å²) | At 300 K | Range of lengths (Å) | Range of σ² at 300 K |
| --- | --- | --- | --- | --- | --- | --- | --- |
| O–O | 2 | 1.205 | 0.0000 | 0.0013 | 0.0013 | 1.203 to 1.207 | 0.0013 to 0.0013 |
| Se–O | 20 | 1.670 | 0.0011 | 0.0016 | 0.0018 | 1.581 to 1.698 | 0.0013 to 0.0020 |
| Ta–O | 47 | 1.979 | 0.0114 | 0.0021 | 0.0035 | 1.794 to 2.216 | 0.0015 to 0.0066 |

The atoms' vibrations in S10, where β is the reduced partition function ratio for a nominal isotope one unit heavier than the element's mean mass
| Element | Kinetic energy at 300 K (meV) | Mean force constant (N/m) | 1000 ln β per mass unit at 300 K | At 600 K |
| --- | --- | --- | --- | --- |
| O | 56.55 | 284 | 40.45 | 11.82 |
| Se | 48.50 | 716 | 4.70 | 1.32 |
| Ta | 42.44 | 571 | 0.78 | 0.21 |

Limits and warnings
The motion is harmonic, so the peaks are symmetric. These values have no error bar of their own.
With the force constants interpolated between the supercell's own wave vectors, S10 has imaginary modes down to 1.09i THz, which are left out of any sum that meets them. At q = (0, 1/2, 1/2) in the conventional cell's reciprocal axes, interpolation gives 0.83i THz, and a supercell that holds that wave vector gives 0.77i THz. So the structure may distort when cold, and values that hang on the lowest modes are unsure.
The potential has no spins, so magnetic order, its heat capacity and its coupling to the lattice are left out.
In S10 52% of the rms force at 100 K isn't harmonic, so its values at that temperature and above are rough.
No separate long-range electric term is added to the phonons, so the splitting of longitudinal from transverse optical modes is missing at Γ and rough near it.

Wall time and hardware
The phonons, the pair distributions and the neutron spectra together, in the learned potential, for S10 (52 atoms in the cell): 95 s on one H100 and 20 CPU cores, both shared with up to five other calculations.
